# The study of a defect in HSE06 for S2: Ca2Hf3Se8S24

Its self-consistent runs, the preliminary ones and those for corrections included. Energies and band edges depend on the cutoff and k-points, and different programs and functionals share no zero. A gap that is reported also takes in k-points off these meshes
| Program | Functional | Cutoff (eV) | Cell | Å³/atom | k-points | Energy (eV) | Band edges on its mesh (eV) | Pressure (GPa) | Largest force (eV/Å) |
| --- | --- | --- | --- | --- | --- | --- | --- | --- | --- |
| Our DFT code | r2scan+rvv10 | 500 | Ca2Hf3Se8S24 | 25.094 | 7 | −116395.49609 | 5.4649 6.9111 | 0.072 | 0.0532 |
| Our DFT code | r2scan+rvv10 | 500 | Ca2Hf3Se8S24 | 25.112 | 7 | −116395.49769 | 5.4595 6.8998 | −0.000 | 0.0020 |
| Our DFT code | r2scan+rvv10 | 500 | Ca2Hf3Se8S24 | 25.112 | 26 | −116395.49760 | 5.4596 6.8741 | −0.000 | 0.0023 |
| Our DFT code | r2scan (the frozen core as stored) | 500 | Ca2Hf3Se8S24 | 25.112 | 7 | −116429.51710 | 5.4708 6.9139 | 0.707 | 0.0761 |
| Our DFT code | r2scan (the frozen core as stored) | 500 | Ca2Hf3Se8S24 | 25.112 | 26 | −116429.51702 | 5.4707 6.8890 | 0.707 | 0.0770 |
| Our DFT code | r2scan (the frozen core as stored) | 500 | Ca2Hf3Se8S24 | 25.112 | 26 | −116429.51702 | 5.4707 6.8890 |  |  |
| Our DFT code | hse06 (the frozen core as stored) | 500 | Ca2Hf3Se8S24 | 25.112 | 3 | −116245.49939 | 5.1125 7.2515 |  |  |
| Our DFT code | r2scan (the frozen core as stored) | 500 | Ca2Hf3Se8S24 | 25.112 | 14 | −116429.51689 | 5.4696 6.8890 | 0.707 | 0.0774 |
| VASP | r2scan | 330 | Ca2Hf3Se8S24 | 25.112 | 14 | −479.04320 |  | 0.337 | 0.2029 |
| VASP | r2scan+rvv10 | 330 | Ca2Hf3Se8S24 | 25.112 | 14 | −473.21722 |  | −0.315 | 0.1405 |
| Our DFT code | r2scan | 500 | Ca2Hf3Se8S24 | 25.112 | 7 | −116429.55412 | 5.4759 6.9213 | 0.741 | 0.0648 |
| Our DFT code | r2scan | 500 | Ca2Hf3Se8S24 | 25.112 | 26 | −116429.55405 | 5.4757 6.8964 | 0.741 | 0.0657 |
| Our DFT code | r2scan | 500 | Ca2Hf3Se8S24 | 25.112 | 7 | −116429.55412 | 5.4759 6.9213 |  |  |
| Our DFT code | r2scan | 500 | Ca2Hf3Se8S24 | 25.112 | 18 | −116429.55402 | 5.4776 6.9210 |  |  |

Its other runs
| Program | Run | Functional | Cutoff or basis | Atoms | k-mesh | Charge | Energy (eV) | Levels round the gap (eV) |
| --- | --- | --- | --- | --- | --- | --- | --- | --- |
| VASP | supercell | pbesol | 300 eV | 74 | one point |  | −383.66908 | 2.559 2.573 3.968 4.038 |
| VASP | supercell | pbesol | 300 eV | 74 | one point | -1 | −377.53122 | 2.505 2.716 3.943 4.015 |
| VASP | supercell | pbesol | 300 eV | 74 | one point | -1 | −377.63623 | 2.501 2.768 3.954 4.013 |
| VASP | supercell | pbesol | 300 eV | 74 | one point | +1 | −383.30110 | 2.563 2.583 2.996 3.905 |
| VASP | supercell | pbesol | 300 eV | 74 | one point | +1 | −383.30266 | 2.558 2.585 2.996 3.897 |
| VASP | supercell | pbesol | 300 eV | 74 | one point | +1 | −383.28831 | 2.548 2.566 3.433 3.795 |
| VASP | supercell | pbesol | 300 eV | 74 | one point | -3 | −371.21981 | 2.709 2.866 3.974 4.143 |
| VASP | supercell | pbesol | 300 eV | 74 | one point | -3 | −371.10792 | 2.808 3.051 3.933 4.158 |
| VASP | supercell | pbesol | 300 eV | 74 | one point | -3 | −371.11596 | 2.783 3.050 3.958 4.160 |
| VASP | supercell | pbesol | 300 eV | 74 | one point | -3 | −371.09584 | 2.831 3.063 3.950 4.152 |
| VASP | supercell | pbesol | 300 eV | 74 | one point | -3 | −371.21909 | 2.713 2.871 3.975 4.145 |
| VASP | supercell | pbesol | 300 eV | 74 | one point | -1 | −377.63563 | 2.504 2.754 3.955 4.015 |
| VASP | supercell | pbesol | 300 eV | 74 | one point | -1 | −377.63967 | 2.503 2.772 3.956 4.014 |
| VASP | supercell | pbesol | 300 eV | 74 | one point | -2 | −374.23862 | 2.666 2.876 3.982 4.204; 2.454 2.670 3.236 3.986 |
| VASP | supercell | pbesol | 300 eV | 74 | one point | -2 | −374.23786 | 2.668 2.898 3.981 4.202; 2.453 2.672 3.261 3.986 |
| VASP | supercell | pbesol | 300 eV | 74 | one point | -2 | −374.17442 | 2.668 2.953 3.956 4.194; 2.659 2.720 3.292 3.958 |
| VASP | supercell | pbesol | 300 eV | 74 | one point |  | −380.46176 | 2.512 2.707 4.014 4.062; 2.473 2.515 2.984 4.019 |
| VASP | supercell | pbesol | 300 eV | 74 | one point |  | −380.45963 | 2.505 2.704 4.013 4.067; 2.473 2.507 2.980 4.019 |
| VASP | supercell | pbesol | 300 eV | 74 | one point |  | −380.31750 | 2.469 2.497 4.017 4.075; 2.471 2.496 2.650 4.021 |
| VASP | supercell | r2scan+rvv10 | 330 eV | 74 | one point |  | −946.40923 | 2.452 2.479 4.002 4.070 |
| VASP | supercell | r2scan+rvv10 | 330 eV | 74 | one point | -1 | −937.58268 | 2.404 2.605 3.998 4.067 |
| VASP | supercell | r2scan+rvv10 | 330 eV | 74 | one point | +1 | −942.82863 | 2.408 2.491 2.793 3.932 |
| VASP | supercell | r2scan+rvv10 | 330 eV | 74 | one point | -3 | −931.18408 | 2.624 2.878 4.005 4.245 |
| VASP | supercell | r2scan+rvv10 | 330 eV | 74 | one point | -2 | −934.31205 | 2.497 2.726 4.015 4.285; 2.337 2.502 3.465 4.019 |
| VASP | supercell | r2scan+rvv10 | 330 eV | 74 | one point |  | −940.23428 | 2.389 2.440 4.073 4.137; 2.332 2.394 2.896 4.076 |
| VASP | supercell | pbesol | 300 eV | 74 | one point |  | −383.66638 | 2.560 2.569 3.968 4.035 |
| VASP | supercell | hse06 | 330 eV | 74 | one point |  | −435.88979 | 2.012 2.030 4.428 4.482; 1.977 2.027 2.993 4.433 |
| VASP | supercell | hse06 | 330 eV | 74 | one point | -1 | −433.28568 | 2.027 2.254 4.351 4.412 |
| VASP | supercell | hse06 | 330 eV | 74 | one point |  | −439.05005 | 2.081 2.105 4.356 4.414 |
| VASP | supercell | hse06 | 330 eV | 74 | one point | -2 | −429.82961 | 2.136 2.361 4.357 4.624; 1.974 2.142 3.693 4.360 |
| VASP | supercell | hse06 | 330 eV | 74 | one point | -3 | −426.68213 | 2.315 2.621 4.338 4.579 |
